# Phonons of SCl in DFT: Pd2SCl6

Calculated with VASP (r²SCAN+rVV10) and phonopy.

## The displacements

| Run | Atom | Displacement (Å) | Energy above the undisplaced cell (meV) | Restoring force over displacement (eV/Å²) | Electronic steps |
| --- | --- | --- | --- | --- | --- |
| 1 | S 1 | 0.0155 0.0000 −0.0127 | 1.84 | 7.709 | 9 |
| 2 | S 1 | −0.0155 0.0000 −0.0127 | 3.69 | 18.764 | 9 |
| 3 | S 1 | 0.0000 0.0167 −0.0110 | 1.80 | 8.692 | 9 |
| 4 | S 13 | 0.0155 0.0000 −0.0127 | 2.06 | 9.355 | 9 |
| 5 | S 13 | −0.0155 0.0000 −0.0127 | 3.77 | 19.933 | 9 |
| 6 | S 13 | 0.0000 0.0167 −0.0110 | 2.54 | 12.520 | 9 |
| 7 | Cl 25 | 0.0155 0.0000 −0.0127 | 1.11 | 6.438 | 9 |
| 8 | Cl 25 | −0.0155 0.0000 −0.0127 | 0.57 | 2.160 | 9 |
| 9 | Cl 25 | 0.0000 0.0167 −0.0110 | 0.21 | 1.874 | 9 |
| 10 | Cl 37 | 0.0155 0.0000 −0.0127 | 0.48 | 4.646 | 9 |
| 11 | Cl 37 | −0.0155 0.0000 −0.0127 | 0.78 | 2.555 | 9 |
| 12 | Cl 37 | 0.0000 0.0167 −0.0110 | 1.95 | 9.950 | 9 |
| 13 | S 1 | −0.0155 0.0000 0.0127 | 1.32 | 8.062 | 9 |
| 14 | S 1 | 0.0155 0.0000 0.0127 | 4.20 | 20.721 | 9 |
| 15 | S 1 | 0.0000 −0.0167 0.0110 | 1.74 | 8.979 | 9 |
| 16 | S 13 | −0.0155 0.0000 0.0127 | 1.70 | 9.474 | 9 |
| 17 | S 13 | 0.0155 0.0000 0.0127 | 3.80 | 17.987 | 9 |
| 18 | S 13 | 0.0000 −0.0167 0.0110 | 2.59 | 13.126 | 9 |
| 19 | Cl 25 | −0.0155 0.0000 0.0127 | 1.41 | 6.134 | 9 |
| 20 | Cl 25 | 0.0155 0.0000 0.0127 | 0.29 | 2.161 | 9 |
| 21 | Cl 25 | 0.0000 −0.0167 0.0110 | 0.54 | 1.819 | 9 |
| 22 | Cl 37 | −0.0155 0.0000 0.0127 | 1.35 | 4.494 | 9 |
| 23 | Cl 37 | 0.0155 0.0000 0.0127 | 0.24 | 2.547 | 9 |
| 24 | Cl 37 | 0.0000 −0.0167 0.0110 | 1.86 | 9.107 | 9 |

## The run that the report quotes

```
DAV:   3    -0.337967441964E+03    0.48462E-02   -0.10915E-01   448   0.699E-01    0.605E-01
DAV:   4    -0.337967472030E+03   -0.30067E-04   -0.11068E-02   448   0.272E-01    0.186E-01
DAV:   5    -0.337967442401E+03    0.29629E-04   -0.21181E-03   456   0.964E-02    0.105E-01
DAV:   6    -0.337967474184E+03   -0.31783E-04   -0.26852E-04   456   0.460E-02    0.338E-02
DAV:   7    -0.337967491049E+03   -0.16865E-04   -0.62204E-05   440   0.212E-02    0.131E-02
DAV:   8    -0.337967488562E+03    0.24874E-05   -0.12598E-05   440   0.808E-03    0.109E-02
DAV:   9    -0.337967487399E+03    0.11629E-05   -0.14257E-06   224   0.298E-03
   1 F= -.33796749E+03 E0= -.33796749E+03  d E =-.185524E-13
```

```
  FREE ENERGIE OF THE ION-ELECTRON SYSTEM (eV)
  ---------------------------------------------------
  free  energy   TOTEN  =      -337.96748740 eV

  energy  without entropy=     -337.96748740  energy(sigma->0) =     -337.96748740
 POSITION                                       TOTAL-FORCE (eV/Angst)
 -----------------------------------------------------------------------------------
      3.04580      9.20150    -14.01226        -0.310805      0.066984     -0.205246
      3.04580      9.20150     -9.35144        -0.013120      0.000384      0.003771
     -5.48077      9.20150    -11.68185        -0.013669      0.001447      0.004956
     -3.04580      1.42118     -7.02102         0.013495     -0.001741      0.005289
      5.48077      1.42118     -9.35144         0.015768     -0.001732      0.004125
     -3.04580      1.42118    -11.68185         0.013807     -0.001881      0.004845
      1.21748      3.89016    -15.17747         0.012853      0.001421      0.004550
      1.21748      3.89016    -10.51664         0.015367      0.003358      0.006286
      1.21748      3.89016     -5.85582         0.013081      0.000945      0.004832
      7.30909      6.73251    -10.51664        -0.013446     -0.000385      0.005287
     -1.21748      6.73251    -12.84705        -0.014785     -0.001446      0.004560
     -1.21748      6.73251     -8.18623        -0.014184     -0.001101      0.004946
      4.57114      8.64039    -13.01956         0.345375     -0.083672      0.197235
     -3.93997      8.64039    -15.33729        -0.010129     -0.000182      0.002220
     -3.93997      8.64039    -10.67647        -0.009702      0.000136      0.001895
     -4.58661      1.98229     -6.01564         0.010210      0.000808      0.002801
      3.93997      1.98229     -8.34605         0.009631      0.001825      0.002787
     -4.58661      1.98229    -10.67647         0.009531      0.000352      0.002231
     -0.32332      3.32905     -4.85044         0.010830     -0.000965      0.002368
     -0.32332      3.32905    -14.17208         0.010270     -0.000146      0.001893
     -0.32332      3.32905     -9.51126         0.009455     -0.000095      0.002256
      0.32332      7.29362    -16.50250        -0.010010     -0.000835      0.001771
      0.32332      7.29362    -11.84167        -0.008993     -0.000927      0.003412
      0.32332      7.29362     -7.18085        -0.009143      0.001582      0.003029
      1.98086     10.59349    -12.84916        -0.019989      0.049827      0.020091
     -6.54572     10.59349    -15.17957         0.010345      0.010143      0.000454
      1.98086     10.59349    -17.50998         0.010454      0.009467      0.000452
     -1.98086      0.02918     -5.85792        -0.010444     -0.009470      0.000336
      6.54572      0.02918     -8.18833        -0.011328     -0.008631     -0.001753
     -1.98086      0.02918    -10.51875        -0.011603     -0.011736     -0.002626
      2.28243      5.28216    -14.01436        -0.009548      0.009544      0.001251
      2.28243      5.28216     -9.35354        -0.012034      0.007431     -0.000470
     -6.24415      5.28216    -11.68395        -0.010208      0.009944      0.000168
     -2.28243      5.34052     -7.02312         0.009543     -0.009610     -0.000938
      6.24415      5.34052     -9.35354         0.010218     -0.009555      0.000216
     -2.28243      5.34052    -11.68395         0.010950     -0.009003     -0.001145
      3.97809      7.09360    -11.71542         0.000588     -0.020862     -0.005675
     -4.54849      7.09360    -14.04583         0.022277     -0.003755     -0.007084
     -4.54849      7.09360     -9.38501         0.022121     -0.007823     -0.011358
     -3.97809      3.52908     -9.38500        -0.022003      0.003997     -0.007378
      4.54849      3.52908    -11.71542        -0.023259      0.003241     -0.007137
      4.54849      3.52908     -7.05459        -0.023509      0.002340     -0.007333
      0.28520      1.78226     -3.55898        -0.023333     -0.002645     -0.006634
      0.28520      1.78226    -12.88063        -0.022678     -0.004139     -0.006593
      0.28520      1.78226     -8.21980        -0.022826     -0.004047     -0.006526
      8.24138      8.84041    -12.88063         0.020182      0.002597     -0.008459
     -0.28520      8.84041    -15.21104         0.021479      0.004297     -0.006576
     -0.28520      8.84041    -10.55022         0.022919      0.004314     -0.007380
 -----------------------------------------------------------------------------------
    total drift:                                0.000243     -0.000320      0.001095
```

## Frequencies at the wave vectors that the supercell holds, in THz

(0.333, 0.333, 0.333): 1.04 1.12 1.21 1.35 1.55 1.58 1.68 1.69 1.71 1.72 1.78 1.91 2.04 2.12 2.14 2.30 2.42 2.44 2.65 2.73 2.74 2.90 2.92 2.96 3.46 3.51 3.53 3.67 6.57 6.60 6.72 6.80 7.32 7.38 7.47 7.47 11.48 11.49 11.51 11.76 12.16 12.19 12.26 12.50 17.22 17.22 17.22 17.30

Further known sources of error: the phonons' missing dipole–dipole term.
